# Phonons of AgCl in DFT: Nb5Ag3Cl28

Calculated with VASP (r²SCAN+rVV10) and phonopy.

## The displacements

| Run | Atom | Displacement (Å) | Energy above the undisplaced cell (meV) | Restoring force over displacement (eV/Å²) | Electronic steps |
| --- | --- | --- | --- | --- | --- |
| 1 | Cl 1 | −0.0053 −0.0107 −0.0160 | 0.56 | 2.830 | 10 |
| 2 | Ag 21 | −0.0053 −0.0107 −0.0160 | 0.46 | 2.325 | 10 |
| 3 | Cl 1 | 0.0053 0.0107 0.0160 | 0.56 | 2.829 | 10 |
| 4 | Ag 21 | 0.0053 0.0107 0.0160 | 0.46 | 2.319 | 11 |

## The run that the report quotes

```
DAV:   4    -0.516616065194E+03    0.20978E-02   -0.36585E-02  6840   0.135E+00    0.308E-01
DAV:   5    -0.516615292176E+03    0.77302E-03   -0.63329E-03  7616   0.491E-01    0.794E-02
DAV:   6    -0.516615278189E+03    0.13987E-04   -0.57926E-04  8376   0.927E-02    0.388E-02
DAV:   7    -0.516615321976E+03   -0.43786E-04   -0.14021E-04  6544   0.426E-02    0.196E-02
DAV:   8    -0.516615312462E+03    0.95131E-05   -0.20067E-05  6448   0.282E-02    0.101E-02
DAV:   9    -0.516615316207E+03   -0.37448E-05   -0.13293E-06  3008   0.483E-03    0.415E-03
DAV:  10    -0.516615316999E+03   -0.79139E-06   -0.10450E-06  2728   0.483E-03
   1 F= -.51661532E+03 E0= -.51661532E+03  d E =-.404963E-34
```

```
  FREE ENERGIE OF THE ION-ELECTRON SYSTEM (eV)
  ---------------------------------------------------
  free  energy   TOTEN  =      -516.61531700 eV

  energy  without entropy=     -516.61531700  energy(sigma->0) =     -516.61531700
 POSITION                                       TOTAL-FORCE (eV/Angst)
 -----------------------------------------------------------------------------------
     -0.00535     -0.01069     -0.01604         0.015185      0.029928      0.045574
     -2.75154    -13.75771     -5.50308        -0.000148     -0.008740     -0.007726
     -2.75154    -11.00616     -2.75154        -0.007638      0.000061     -0.006178
     -2.75154     -8.25462     -0.00000         0.003577     -0.000177      0.000745
     -5.50308    -11.00616     -5.50308         0.000620      0.000117      0.000457
     -5.50308     -8.25462     -2.75154        -0.000215      0.000050     -0.000594
     -0.00000     -5.50308     -5.50308        -0.007427      0.000013     -0.006140
      0.00000     -2.75154     -2.75154        -0.000092     -0.009025     -0.007972
      2.75154     -5.50308     -2.75154         0.000652      0.000121      0.000475
      0.00000     -8.25462     -8.25462         0.003589     -0.000104      0.000734
      0.00000    -13.75771     -8.25462        -0.005417     -0.003871      0.001182
     -0.00000    -11.00616     -5.50308        -0.000195      0.000174      0.000818
      0.00000     -8.25462     -2.75154         0.000408      0.004860      0.001128
      0.00000     -5.50308     -0.00000         0.000539      0.001757      0.001492
     -2.75154     -8.25462     -5.50308         0.000417      0.004856      0.001126
     -2.75154     -5.50308     -2.75154        -0.000239      0.000135      0.000700
     -5.50308     -5.50308     -0.00000         0.005254      0.000070     -0.000776
      2.75154    -11.00616     -8.25462         0.005158      0.000057     -0.000826
      2.75154     -8.25462     -5.50308        -0.000227      0.000049     -0.000592
     -2.75154     -2.75154     -0.00000        -0.005470     -0.003861      0.001225
     -8.25462     -8.25462     -2.75154         0.001325      0.000756      0.002208
      0.00000    -11.00616     -2.75154         0.000405      0.000438     -0.017416
     -0.00000     -8.25462     -0.00000         0.000031     -0.010760      0.000508
     -2.75154    -11.00616     -5.50308        -0.000008      0.000812      0.000938
     -2.75154     -8.25462     -2.75154         0.000171     -0.000628      0.000017
     -2.75154     -5.50308     -0.00000        -0.000745      0.001026     -0.000142
     -5.50308     -8.25462     -0.00000        -0.001409      0.000605      0.000226
     -8.25462    -11.00616     -5.50308        -0.005564      0.000269      0.000489
      2.75154     -8.25462     -8.25462        -0.001497      0.000592      0.000127
      2.75154     -5.50308     -5.50308         0.002017      0.000076      0.000099
     -5.50308     -5.50308     -2.75154         0.000154      0.000054      0.001055
      2.75154     -8.25462     -2.75154         0.000664     -0.000449     -0.000662
      0.00000    -11.00616     -8.25462        -0.000670      0.000855     -0.000131
     -0.00000     -8.25462     -5.50308         0.000353     -0.000689     -0.000019
      0.00000     -5.50308     -2.75154        -0.000107      0.000997      0.000950
      0.00000     -2.75154     -0.00000         0.000141     -0.011445      0.000586
     -5.50308     -8.25462     -5.50308         0.000682     -0.000508     -0.000544
      5.50308     -8.25462     -5.50308         0.001112      0.000838      0.002066
      5.50308     -5.50308     -2.75154        -0.005686      0.000435      0.000567
     -2.75154     -5.50308     -5.50308         0.000299      0.000256     -0.015774
 -----------------------------------------------------------------------------------
    total drift:                               -0.000206     -0.000810     -0.000189
```

## Frequencies at the wave vectors that the supercell holds, in THz

(−0.100, 0.200, 0.300): 0.81 1.36 2.48 3.90 4.65 5.49

(0.500, 0.000, 0.500): 0.86 0.86 1.47 4.86 4.86 5.92

(−0.400, −0.200, 0.200): 1.11 1.62 2.29 4.02 5.18 5.59

(0.250, −0.500, −0.250): 1.22 1.22 2.38 4.35 5.43 5.43

(−0.350, −0.300, −0.450): 1.27 2.00 2.43 2.87 3.95 5.89

Further known sources of error: the phonons' missing dipole–dipole term.
